# The sliding calculation for F1: MnSnN6O18

Its self-consistent runs, the preliminary ones and those for corrections included. Energies and band edges depend on the cutoff and k-points, and different programs and functionals share no zero
| Program | Functional | Cutoff (eV) | Cell | Å³/atom | k-points | Energy (eV) | Pressure (GPa) | Largest force (eV/Å) |
| --- | --- | --- | --- | --- | --- | --- | --- | --- |
| VASP | r2scan+rvv10 (spin) | 600 | Mn1Sn1N6O18 | 11.287 | 16 | −212.92114 | −0.104 | 0.0638 |
| VASP | r2scan+rvv10 (spin) | 600 | Mn1Sn1N6O18 | 11.556 | 28 | −212.43134 | 0.469 | 0.5653 |
| VASP | r2scan+rvv10 (spin) | 600 | Mn1Sn1N6O18 | 11.624 | 16 | −212.87855 | −0.332 | 0.0992 |
| VASP | r2scan+rvv10 (spin) | 600 | Mn1Sn1N6O18 | 11.981 | 28 | −212.52101 | 0.034 | 0.4778 |
| VASP | r2scan+rvv10 (spin) | 600 | Mn1Sn1N6O18 | 11.444 | 28 | −212.68175 | 0.142 | 0.4394 |
| VASP | r2scan+rvv10 (spin) | 600 | Mn1Sn1N6O18 | 11.725 | 28 | −212.71292 | −0.122 | 0.3891 |
| VASP | r2scan+rvv10 (spin) | 600 | Mn1Sn1N6O18 | 11.422 | 28 | −212.53403 | 0.401 | 0.5268 |
| VASP | r2scan+rvv10 (spin) | 600 | Mn1Sn1N6O18 | 11.853 | 28 | −212.62357 | −0.070 | 0.4343 |
| VASP | r2scan+rvv10 (spin) | 600 | Mn1Sn1N6O18 | 11.624 | 28 | −212.30380 | 0.591 | 0.5926 |
| VASP | r2scan+rvv10 (spin) | 600 | Mn1Sn1N6O18 | 12.102 | 28 | −212.42495 | 0.089 | 0.4607 |
| VASP | r2scan+rvv10 (spin) | 600 | Mn1Sn1N6O18 | 11.422 | 28 | −212.62979 | 0.167 | 0.2673 |
| VASP | r2scan+rvv10 (spin) | 600 | Mn1Sn1N6O18 | 11.689 | 28 | −212.66162 | −0.084 | 0.2317 |
| VASP | r2scan+rvv10 (spin) | 600 | Mn1Sn1N6O18 | 11.579 | 28 | −212.32107 | 0.620 | 0.5115 |
| VASP | r2scan+rvv10 (spin) | 600 | Mn1Sn1N6O18 | 12.086 | 28 | −212.45754 | 0.065 | 0.4109 |
| VASP | r2scan+rvv10 (spin) | 600 | Mn1Sn1N6O18 | 11.624 | 28 | −212.28750 | 0.610 | 0.5293 |
| VASP | r2scan+rvv10 (spin) | 600 | Mn1Sn1N6O18 | 12.120 | 28 | −212.41940 | 0.088 | 0.3976 |
| VASP | r2scan+rvv10 (spin) | 600 | Mn1Sn1N6O18 | 11.444 | 28 | −212.38245 | 0.610 | 0.2958 |
| VASP | r2scan+rvv10 (spin) | 600 | Mn1Sn1N6O18 | 11.987 | 28 | −212.53655 | −0.028 | 0.2358 |
| VASP | r2scan+rvv10 (spin) | 600 | Mn1Sn1N6O18 | 11.377 | 28 | −212.67498 | 0.232 | 0.4280 |
| VASP | r2scan+rvv10 (spin) | 600 | Mn1Sn1N6O18 | 11.678 | 28 | −212.71379 | −0.069 | 0.3728 |
| VASP | r2scan+rvv10 (spin) | 600 | Mn1Sn1N6O18 | 11.444 | 28 | −212.58569 | 0.244 | 0.2837 |
| VASP | r2scan+rvv10 (spin) | 600 | Mn1Sn1N6O18 | 11.783 | 28 | −212.63721 | −0.093 | 0.2365 |
| VASP | r2scan+rvv10 (spin) | 600 | Mn1Sn1N6O18 | 11.556 | 28 | −212.42250 | 0.478 | 0.5097 |
| VASP | r2scan+rvv10 (spin) | 600 | Mn1Sn1N6O18 | 11.983 | 28 | −212.51174 | 0.025 | 0.4192 |
| VASP | r2scan+rvv10 (spin) | 600 | Mn1Sn1N6O18 | 11.601 | 28 | −212.40228 | 0.478 | 0.6477 |
| VASP | r2scan+rvv10 (spin) | 600 | Mn1Sn1N6O18 | 12.028 | 28 | −212.49098 | 0.040 | 0.5285 |
| VASP | r2scan+rvv10 (spin) | 600 | Mn1Sn1N6O18 | 11.489 | 28 | −212.64106 | 0.188 | 0.4344 |
| VASP | r2scan+rvv10 (spin) | 600 | Mn1Sn1N6O18 | 11.783 | 28 | −212.67511 | −0.092 | 0.3835 |
| VASP | r2scan+rvv10 (spin) | 600 | Mn1Sn1N6O18 | 11.444 | 28 | −212.55219 | 0.296 | 0.3133 |
| VASP | r2scan+rvv10 (spin) | 600 | Mn1Sn1N6O18 | 11.799 | 28 | −212.61012 | −0.065 | 0.2847 |
| VASP | r2scan+rvv10 (spin) | 600 | Mn1Sn1N6O18 | 11.444 | 28 | −212.68240 | 0.160 | 0.4875 |
| VASP | r2scan+rvv10 (spin) | 600 | Mn1Sn1N6O18 | 11.745 | 28 | −212.71654 | −0.127 | 0.4377 |
| VASP | r2scan+rvv10 (spin) | 600 | Mn1Sn1N6O18 | 11.669 | 28 | −212.23803 | 0.624 | 0.4885 |
| VASP | r2scan+rvv10 (spin) | 600 | Mn1Sn1N6O18 | 12.140 | 28 | −212.36129 | 0.161 | 0.3477 |
| VASP | r2scan+rvv10 (spin) | 600 | Mn1Sn1N6O18 | 11.489 | 28 | −212.28304 | 0.752 | 0.4322 |
| VASP | r2scan+rvv10 (spin) | 600 | Mn1Sn1N6O18 | 12.089 | 28 | −212.47939 | 0.017 | 0.3091 |
| VASP | r2scan+rvv10 (spin) | 600 | Mn1Sn1N6O18 | 11.399 | 28 | −212.66534 | 0.221 | 0.3512 |
| VASP | r2scan+rvv10 (spin) | 600 | Mn1Sn1N6O18 | 11.693 | 28 | −212.70140 | −0.076 | 0.3154 |
| VASP | r2scan+rvv10 (spin) | 600 | Mn1Sn1N6O18 | 11.332 | 28 | −212.84794 | −0.023 | 0.3763 |
| VASP | r2scan+rvv10 (spin) | 600 | Mn1Sn1N6O18 | 11.457 | 28 | −212.85273 | −0.141 | 0.3629 |
| VASP | r2scan+rvv10 (spin) | 600 | Mn1Sn1N6O18 | 11.489 | 28 | −212.58457 | 0.250 | 0.4166 |
| VASP | r2scan+rvv10 (spin) | 600 | Mn1Sn1N6O18 | 11.803 | 28 | −212.62734 | −0.058 | 0.3522 |
| VASP | r2scan+rvv10 (spin) | 600 | Mn1Sn1N6O18 | 11.466 | 28 | −212.63279 | 0.169 | 0.4086 |
| VASP | r2scan+rvv10 (spin) | 600 | Mn1Sn1N6O18 | 11.745 | 28 | −212.66513 | −0.082 | 0.3622 |
| VASP | r2scan+rvv10 (spin) | 600 | Mn1Sn1N6O18 | 11.601 | 28 | −212.37951 | 0.513 | 0.5524 |
| VASP | r2scan+rvv10 (spin) | 600 | Mn1Sn1N6O18 | 12.037 | 28 | −212.47459 | 0.066 | 0.4448 |
| VASP | r2scan+rvv10 (spin) | 600 | Mn1Sn1N6O18 | 11.511 | 28 | −212.28310 | 0.717 | 0.3613 |
| VASP | r2scan+rvv10 (spin) | 600 | Mn1Sn1N6O18 | 12.093 | 28 | −212.46580 | 0.017 | 0.2541 |
| VASP | r2scan+rvv10 (spin) | 600 | Mn1Sn1N6O18 | 11.466 | 28 | −212.36009 | 0.623 | 0.4530 |
| VASP | r2scan+rvv10 (spin) | 600 | Mn1Sn1N6O18 | 12.019 | 28 | −212.52258 | −0.025 | 0.3405 |
| VASP | r2scan+rvv10 (spin) | 600 | Mn1Sn1N6O18 | 11.332 | 28 | −212.85580 | −0.032 | 0.3421 |
| VASP | r2scan+rvv10 (spin) | 600 | Mn1Sn1N6O18 | 11.428 | 28 | −212.85867 | −0.123 | 0.3301 |
| VASP | r2scan+rvv10 (spin) | 600 | Mn1Sn1N6O18 | 11.399 | 28 | −212.56036 | 0.350 | 0.3046 |
| VASP | r2scan+rvv10 (spin) | 600 | Mn1Sn1N6O18 | 11.824 | 28 | −212.64400 | −0.093 | 0.1801 |
| VASP | r2scan+rvv10 (spin) | 600 | Mn1Sn1N6O18 | 11.399 | 28 | −212.67865 | 0.089 | 0.2471 |
| VASP | r2scan+rvv10 (spin) | 600 | Mn1Sn1N6O18 | 11.603 | 28 | −212.69631 | −0.092 | 0.2387 |
| VASP | r2scan+rvv10 (spin) | 600 | Mn1Sn1N6O18 | 11.646 | 28 | −212.26422 | 0.630 | 0.5366 |
| VASP | r2scan+rvv10 (spin) | 600 | Mn1Sn1N6O18 | 12.140 | 28 | −212.39764 | 0.116 | 0.4126 |
| VASP | r2scan+rvv10 (spin) | 600 | Mn1Sn1N6O18 | 11.646 | 28 | −212.25470 | 0.648 | 0.5411 |
| VASP | r2scan+rvv10 (spin) | 600 | Mn1Sn1N6O18 | 12.149 | 28 | −212.39256 | 0.111 | 0.3929 |
| VASP | r2scan+rvv10 (spin) | 600 | Mn1Sn1N6O18 | 11.556 | 28 | −212.47002 | 0.410 | 0.5657 |
| VASP | r2scan+rvv10 (spin) | 600 | Mn1Sn1N6O18 | 11.956 | 28 | −212.54546 | 0.009 | 0.4687 |
| VASP | r2scan+rvv10 (spin) | 600 | Mn1Sn1N6O18 | 11.534 | 28 | −212.44930 | 0.456 | 0.6346 |
| VASP | r2scan+rvv10 (spin) | 600 | Mn1Sn1N6O18 | 11.974 | 28 | −212.54393 | −0.006 | 0.5206 |
| VASP | r2scan+rvv10 (spin) | 600 | Mn1Sn1N6O18 | 11.511 | 28 | −212.62063 | 0.189 | 0.5126 |
| VASP | r2scan+rvv10 (spin) | 600 | Mn1Sn1N6O18 | 11.799 | 28 | −212.65380 | −0.080 | 0.4667 |
| VASP | r2scan+rvv10 (spin) | 600 | Mn1Sn1N6O18 | 11.579 | 28 | −212.50560 | 0.342 | 0.5683 |
| VASP | r2scan+rvv10 (spin) | 600 | Mn1Sn1N6O18 | 11.925 | 28 | −212.55966 | 0.007 | 0.4907 |
| VASP | r2scan+rvv10 (spin) | 600 | Mn1Sn1N6O18 | 11.444 | 28 | −212.42460 | 0.529 | 0.3226 |
| VASP | r2scan+rvv10 (spin) | 600 | Mn1Sn1N6O18 | 11.954 | 28 | −212.55710 | −0.049 | 0.2315 |
| VASP | r2scan+rvv10 (spin) | 600 | Mn1Sn1N6O18 | 11.444 | 28 | −212.55512 | 0.299 | 0.3732 |
| VASP | r2scan+rvv10 (spin) | 600 | Mn1Sn1N6O18 | 11.781 | 28 | −212.60884 | −0.038 | 0.3198 |
| VASP | r2scan+rvv10 (spin) | 600 | Mn1Sn1N6O18 | 11.579 | 28 | −212.23732 | 0.726 | 0.4909 |
| VASP | r2scan+rvv10 (spin) | 600 | Mn1Sn1N6O18 | 12.154 | 28 | −212.42038 | 0.063 | 0.3637 |
| VASP | r2scan+rvv10 (spin) | 600 | Mn1Sn1N6O18 | 11.287 | 12 | −212.94399 | −0.129 | 0.2280 |
| VASP | r2scan+rvv10 (spin) | 600 | Mn1Sn1N6O18 | 11.352 | 12 | −212.93145 | −0.168 | 0.2467 |
| VASP | r2scan+rvv10 (spin) | 600 | Mn1Sn1N6O18 | 11.608 | 28 | −212.70861 | −0.126 | 0.2353 |
